# Thermal expansion and heat capacity: Rb2Sr2AsN, polymorph S2

The nominal charges in Rb2Sr2AsN are Rb +1, Sr +2, As -3 and N -3.

Thermal expansion and heat capacity of polymorph S2, from harmonic phonons in the learned potential
| At 300 K | Value | Error bar | The bar covers |
| --- | --- | --- | --- |
| Volume expansion, first order (10⁻⁶/K) | 51.4 | ±11.0 | supercell, mesh and strain; the two theories |
| Volume expansion, quasi-harmonic over volume (10⁻⁶/K) | 62.4 | ±11.0 | the two theories; the fit's range |
| Grüneisen parameter, αBV/Cv | 0.76 | ±0.16 | supercell, mesh and strain; the two theories |
| Cp (J/(K mol of atoms)) | 24.02 | ±0.15 | supercell, mesh and strain; the expansion's bar |
| Vibrational entropy (J/(K mol of atoms)) | 42.76 | ±0.01 | supercell, mesh and strain |
| Static bulk modulus (GPa) | 17.2 | ±0.3 | supercell, mesh and strain |
| Bulk modulus, quasi-harmonic over volume (GPa) | 16.4 | ±0.5 | the fit's range |
| Cp (J/(g K)) | 0.331 | ±0.002 | supercell, mesh and strain; the expansion's bar |
| Debye temperature of the hot limit, from the mean square frequency (K) | 320 | not calculated | nothing |

Linear expansion of S2 at 300 K, to first order (10⁻⁶/K)
| Run | Along a | Along b | Along c | Least principal value | Middle | Greatest |
| --- | --- | --- | --- | --- | --- | --- |
| Main | 20.6 | 11.7 | 21.2 | 8.7 | 11.7 | 31.1 |
| Repeated with other settings | 17.0 | 12.3 | 23.3 | 9.7 | 12.3 | 28.9 |

Against temperature
| T (K) | Volume expansion, first order (10⁻⁶/K) | Volume expansion, quasi-harmonic over volume (10⁻⁶/K) | Cp, first order (J/(g K)) | Bulk modulus, quasi-harmonic over volume (GPa) |
| --- | --- | --- | --- | --- |
| 100 | 40.4 | 47.7 | 0.255 | 17.2 |
| 200 | 48.9 | 58.0 | 0.312 | 16.8 |
| 300 | 51.4 | 62.4 | 0.331 | 16.4 |
| 400 | 52.4 | 65.4 | 0.340 | 16.0 |
| 600 | 53.2 | 70.6 | 0.350 | 15.2 |
| 900 | 53.6 | 79.2 | 0.358 | 13.9 |

Sources of the error bar on the first-order volume expansion of S2, added in quadrature
| Source | Arithmetic | Change (10⁻⁶/K) |
| --- | --- | --- |
| supercell, mesh and strain | 50.97 − 51.40 | −0.43 |
| the two theories | 62.38 − 51.40 | 10.98 |

Limits and warnings
No bar covers anharmonicity beyond the quasi-harmonic level or the functional's error.
For Rb in S2 42% of the rms force isn't harmonic at 600 K, so that element's motion is rough from there.
No separate long-range electric term is added to the phonons, so the splitting of longitudinal from transverse optical modes is missing at Γ and rough near it.
Values above room temperature assume that the phase survives.

Wall time and hardware
The relaxation and the phonons at rest, under strain and at each volume, with their tests, in the learned potential, for S2 (48 atoms in the cell): 153 s on one H100 and 20 CPU cores, both shared with up to five other calculations.


The route over volume fits a parabola to the phonons' free energy and entropy. On the same volumes, other polynomials give:
| T (K) | Fit | Volume expansion (10⁻⁶/K) | Bulk modulus (GPa) |
| --- | --- | --- | --- |
| 900 | Parabola, as above | 79.2 | 13.9 |
| 900 | Cubic | 67.2 | 16.4 |
| 900 | Quartic | 67.5 | 16.2 |
So these quasi-harmonic values hang on the fit's order, which no bar covers. The higher orders also follow the noise more, so they
  don't replace the parabola's.